# Phonons of PbSe in DFT: Yb4Pb3Se3N12

Calculated with VASP (r²SCAN+rVV10) and phonopy.

## The displacements

| Run | Atom | Displacement (Å) | Energy above the undisplaced cell (meV) | Restoring force over displacement (eV/Å²) | Electronic steps |
| --- | --- | --- | --- | --- | --- |
| 1 | Pb 1 | 0.0115 0.0115 0.0115 | 0.54 | 2.698 | 10 |
| 2 | Se 17 | 0.0115 0.0115 0.0115 | 0.62 | 3.087 | 11 |
| 3 | Pb 1 | −0.0115 −0.0115 −0.0115 | 0.54 | 2.676 | 10 |
| 4 | Se 17 | −0.0115 −0.0115 −0.0115 | 0.62 | 3.087 | 10 |

## The run that the report quotes

```
DAV:   4    -0.113690778033E+04    0.51038E-02   -0.46692E-02  2584   0.513E-01    0.229E-01
DAV:   5    -0.113690823766E+04   -0.45733E-03   -0.45447E-03  2448   0.296E-01    0.792E-02
DAV:   6    -0.113690826059E+04   -0.22929E-04   -0.81260E-04  2632   0.113E-01    0.213E-02
DAV:   7    -0.113690823683E+04    0.23757E-04   -0.13253E-04  2584   0.562E-02    0.807E-03
DAV:   8    -0.113690824997E+04   -0.13140E-04   -0.26659E-05  1992   0.223E-02    0.340E-03
DAV:   9    -0.113690825200E+04   -0.20336E-05   -0.55547E-06  1632   0.988E-03    0.211E-03
DAV:  10    -0.113690825166E+04    0.34790E-06   -0.63249E-07  1024   0.503E-03
   1 F= -.11369083E+04 E0= -.11369083E+04  d E =-.677824E-38
```

```
  FREE ENERGIE OF THE ION-ELECTRON SYSTEM (eV)
  ---------------------------------------------------
  free  energy   TOTEN  =     -1136.90825166 eV

  energy  without entropy=    -1136.90825166  energy(sigma->0) =    -1136.90825166
 POSITION                                       TOTAL-FORCE (eV/Angst)
 -----------------------------------------------------------------------------------
      3.06048      3.06048      3.06048         0.035651      0.035651      0.035651
      3.07203      6.14406      6.14406        -0.000926     -0.002970     -0.002970
     -3.07203      3.07203      3.07203        -0.021150     -0.002321     -0.002321
     -3.07203      6.14406      6.14406        -0.000917     -0.003070     -0.003070
      6.14406      3.07203      6.14406        -0.002970     -0.000926     -0.002970
     -0.00000     -0.00000      3.07203        -0.003070     -0.003070     -0.000917
     -0.00000      3.07203      6.14406         0.001697     -0.000922      0.001666
     -0.00000      6.14406      9.21609         0.001666      0.001697     -0.000922
      3.07203     -3.07203      3.07203        -0.002321     -0.021150     -0.002321
      3.07203      0.00000      6.14406        -0.000922      0.001697      0.001666
      3.07203      3.07203      9.21609        -0.002321     -0.002321     -0.021150
      3.07203      6.14406     12.28812        -0.000922      0.001666      0.001697
      6.14406     -3.07203      6.14406        -0.003070     -0.000917     -0.003070
      6.14406     -0.00000      9.21609         0.001697      0.001666     -0.000922
      6.14406      3.07203     12.28812         0.001666     -0.000922      0.001697
     -0.00000     -0.00000      9.21609        -0.002970     -0.002970     -0.000926
      0.00000      0.00000      0.00000         0.002616      0.002616      0.002616
      0.00000      3.07203      3.07203        -0.002611     -0.001381     -0.001381
      0.00000      6.14406      6.14406        -0.001528      0.000528      0.000528
     -0.00000      9.21609      9.21609        -0.001868     -0.001363     -0.001363
      3.07203      0.00000      3.07203        -0.001381     -0.002611     -0.001381
      3.07203      3.07203      6.14406        -0.001363     -0.001363     -0.001868
      3.07203      6.14406      9.21609         0.001259      0.000974      0.001271
     -3.07203      3.07203      6.14406         0.001271      0.001259      0.000974
      6.14406      0.00000      6.14406         0.000528     -0.001528      0.000528
      6.14406      3.07203      9.21609         0.000974      0.001259      0.001271
     -0.00000     -0.00000      6.14406         0.000528      0.000528     -0.001528
     -0.00000      3.07203      9.21609         0.000974      0.001271      0.001259
      9.21609      0.00000      9.21609        -0.001363     -0.001868     -0.001363
      3.07203     -3.07203      6.14406         0.001259      0.001271      0.000974
      3.07203     -0.00000      9.21609         0.001271      0.000974      0.001259
      3.07203      3.07203     12.28812        -0.001381     -0.001381     -0.002611
 -----------------------------------------------------------------------------------
    total drift:                                0.000090      0.000091      0.000090
```

## Frequencies at the wave vectors that the supercell holds, in THz

(0.000, 0.500, 0.500): 0.95 0.95 1.40 1.75 1.96 1.96

(−0.250, 0.000, 0.250): 1.24 1.48 2.33 2.69 3.56 4.24

Further known sources of error: the phonons' missing dipole–dipole term.
